# Phonons of Sr3AsN in DFT: Rb2Sr2AsN

Calculated with VASP (r²SCAN+rVV10) and phonopy.

## The displacements

| Run | Atom | Displacement (Å) | Energy above the undisplaced cell (meV) | Restoring force over displacement (eV/Å²) | Electronic steps |
| --- | --- | --- | --- | --- | --- |
| 1 | N 1 | −0.0142 0.0000 −0.0141 | 1.14 | 5.717 | 10 |
| 2 | N 1 | 0.0142 0.0000 −0.0141 | 1.16 | 5.797 | 10 |
| 3 | N 1 | 0.0000 −0.0200 0.0000 | 1.23 | 6.161 | 12 |
| 4 | As 9 | −0.0101 −0.0142 −0.0099 | 0.78 | 4.060 | 10 |
| 5 | As 9 | 0.0142 0.0000 −0.0141 | 0.48 | 2.897 | 11 |
| 6 | Sr 17 | −0.0101 −0.0142 −0.0099 | 1.26 | 6.028 | 11 |
| 7 | Sr 17 | 0.0142 0.0000 −0.0141 | 0.74 | 3.340 | 9 |
| 8 | Sr 25 | −0.0142 0.0000 −0.0141 | 1.53 | 7.653 | 12 |
| 9 | Sr 25 | 0.0142 0.0000 −0.0141 | 0.89 | 3.872 | 10 |
| 10 | Sr 25 | 0.0000 −0.0200 0.0000 | 0.82 | 3.705 | 10 |
| 11 | As 9 | 0.0101 0.0142 0.0099 | 0.86 | 4.098 | 11 |
| 12 | As 9 | −0.0142 0.0000 0.0141 | 0.66 | 2.820 | 10 |
| 13 | Sr 17 | 0.0101 0.0142 0.0099 | 1.15 | 5.991 | 10 |
| 14 | Sr 17 | −0.0142 0.0000 0.0141 | 0.60 | 3.398 | 10 |
| 15 | Sr 25 | 0.0142 0.0000 0.0141 | 1.53 | 7.655 | 10 |
| 16 | Sr 25 | −0.0142 0.0000 0.0141 | 0.64 | 3.819 | 11 |
| 17 | Sr 25 | 0.0000 0.0200 0.0000 | 0.67 | 3.759 | 10 |
| 18 | N 1 | 0.0142 0.0000 0.0141 | 1.14 | 5.717 | 10 |
| 19 | N 1 | −0.0142 0.0000 0.0141 | 1.16 | 5.798 | 12 |
| 20 | N 1 | 0.0000 0.0200 0.0000 | 1.23 | 6.161 | 10 |

## The run that the report quotes

```
DAV:   4    -0.700943203031E+03    0.12750E-01   -0.86406E-02  5432   0.103E+00    0.415E+00
DAV:   5    -0.700944387194E+03   -0.11842E-02   -0.13895E-02  5084   0.322E-01    0.796E-01
DAV:   6    -0.700944125864E+03    0.26133E-03   -0.19786E-03  5528   0.155E-01    0.456E-02
DAV:   7    -0.700944111390E+03    0.14474E-04   -0.35171E-04  4960   0.464E-02    0.104E-01
DAV:   8    -0.700944114964E+03   -0.35738E-05   -0.86056E-05  4600   0.281E-02    0.387E-02
DAV:   9    -0.700944116393E+03   -0.14298E-05   -0.98229E-06  3728   0.113E-02    0.516E-02
DAV:  10    -0.700944115323E+03    0.10700E-05   -0.20499E-06  2680   0.554E-03
   1 F= -.70094412E+03 E0= -.70094412E+03  d E =-.267807E-33
```

```
  FREE ENERGIE OF THE ION-ELECTRON SYSTEM (eV)
  ---------------------------------------------------
  free  energy   TOTEN  =      -700.94411532 eV

  energy  without entropy=     -700.94411532  energy(sigma->0) =     -700.94411532
 POSITION                                       TOTAL-FORCE (eV/Angst)
 -----------------------------------------------------------------------------------
      0.00000    -10.12931     -7.11933        -0.004983     -0.123215      0.000742
      0.00000      0.00000      0.00000         0.000753     -0.004556      0.000775
     -3.60494     -5.07466     -3.55967        -0.000712      0.003777     -0.001104
      3.60494     -5.07466     -3.55967         0.000198      0.003781      0.000482
     -3.60494      0.00000     -3.55967         0.005108     -0.002018     -0.004005
      3.60494      0.00000     -3.55967        -0.003697     -0.002022     -0.006157
      0.00000     -5.07466     -7.11933        -0.002215      0.039827     -0.009632
      0.00000     -5.07466      0.00000         0.000777      0.005781      0.000330
     -0.26666     -7.61198     -3.50564         0.000310      0.001737      0.001501
     -0.26666     -7.61198    -10.62498         0.000990      0.002509     -0.010819
      3.33828     -7.61198     -7.17335         0.008484      0.002639      0.005046
     -3.87161     -7.61198     -7.17335        -0.002764      0.001799      0.004369
     -3.33828     -2.53733     -7.06531         0.006276      0.002734     -0.005488
      3.87161     -2.53733     -7.06531        -0.004896      0.001867     -0.006146
      0.26666     -2.53733    -10.73302        -0.001835      0.001802      0.011950
      0.26666     -2.53733     -3.61369        -0.001157      0.002588     -0.000259
      3.48843     -2.53733    -10.22876         0.000632     -0.000117      0.005658
     -3.72146     -2.53733    -10.22876         0.000150     -0.000389      0.004245
     -0.11651     -2.53733     -0.45024        -0.001129      0.000355     -0.006313
     -0.11651     -2.53733     -7.56957         0.001764      0.012373      0.002239
      0.11651     -7.61198    -13.78842        -0.001026      0.000725      0.004344
      0.11651     -7.61198     -6.66909         0.002048      0.017679      0.013769
     -3.48843     -7.61198     -4.00991         0.000768     -0.000513     -0.004956
      3.72146     -7.61198     -4.00991         0.000192      0.000031     -0.006366
     -5.10971     -4.73478     -5.63635        -0.004246      0.000255      0.004063
      2.10018     -4.73478     -5.63635        -0.004394     -0.001610      0.004051
     -1.50476     -0.33988     -5.04264        -0.006361      0.009072     -0.004214
     -1.50476     -0.33988    -12.16197        -0.004628     -0.000149     -0.004159
      1.50476     -5.41454     -9.19602         0.004135     -0.008894      0.005310
      1.50476     -5.41454     -2.07669         0.003597     -0.007945      0.004016
      5.10971     -9.80943     -8.60231         0.004036      0.007665     -0.004064
     -2.10018     -9.80943     -8.60231         0.004920      0.017042     -0.001898
      5.10971     -5.41454     -8.60231         0.004439     -0.007585     -0.003996
     -2.10018     -5.41454     -8.60231         0.004597     -0.009148     -0.004124
      1.50476     -9.80943     -9.19602         0.002331      0.016681      0.004043
      1.50476     -9.80943     -2.07669         0.003849      0.007727      0.003967
     -1.50476     -4.73478     -5.04264        -0.003602     -0.001251     -0.003909
     -1.50476     -4.73478    -12.16197        -0.005028     -0.000221     -0.004261
     -5.10971     -0.33988     -5.63635        -0.004094     -0.000159      0.004519
      2.10018     -0.33988     -5.63635        -0.003587      0.009348      0.006448
 -----------------------------------------------------------------------------------
    total drift:                               -0.000022     -0.000178      0.000011
```

## Frequencies at the wave vectors that the supercell holds, in THz

(0.500, 0.500, 0.000): 1.02 1.02 1.18 1.18 1.71 1.71 2.00 2.00 2.20 2.20 2.26 2.26 2.51 2.51 2.60 2.60 2.69 2.69 2.92 2.92 3.31 3.31 3.53 3.53 3.61 3.61 3.70 3.70 3.80 3.80 3.92 3.92 4.02 4.02 4.16 4.16 4.44 4.44 4.69 4.69 4.73 4.73 4.89 4.89 5.48 5.48 6.19 6.19 8.15 8.15 8.25 8.25 8.68 8.68 11.37 11.37 11.67 11.67 12.64 12.64
